# Powder patterns and thermal motion: Li4Fe2SnBr14, polymorph S27

DFT here is VASP in r²SCAN+rVV10.

The nominal charges in Li4Fe2SnBr14 are Li +1, Fe +3, Sn +4 and Br -1.

Conventional cell of polymorph S27 at 300 K, from DFT's static cell and the learned potential's expansion by zero-point and thermal motion together
| Space group | a (Å) | b | c | α (°) | β | γ |
| --- | --- | --- | --- | --- | --- | --- |
| P-1 | 6.576 | 13.352 | 13.886 | 71.3 | 76.4 | 80.3 |

Its highest X-ray peaks from 2θ = 3.1° to 70°, simulated for a wavelength of 1.5406 Å and lines 0.12° wide, each given by the reflection that adds the most at its top, and how far the learned potential's own cell would shift that
| h k l | d (Å) | 2θ (°) | Peak's height (highest = 100) | Shift in 2θ (°) |
| --- | --- | --- | --- | --- |
| 0 2 0 | 6.293 | 14.06 | 32 | 0.11 |
| 0 4 0 | 3.146 | 28.34 | 41 | 0.22 |
| 1 1 −3 | 3.049 | 29.27 | 47 | 0.19 |
| 1 −1 4 | 2.827 | 31.62 | 100 | 0.19 |
| 2 3 1 | 2.814 | 31.77 | 49 | 0.20 |
| 3 2 5 | 1.905 | 47.71 | 34 | 0.27 |

Mean square displacements in S27 at 300 K, in the learned potential (Å²)
| Li | Fe | Br | Sn |
| --- | --- | --- | --- |
| 0.0342 | 0.0176 | 0.0187 | 0.0145 |

Limits and warnings
Texture, absorption, anomalous scattering and diffuse scattering are left out.
The neutron pattern is the nuclei's alone, with no magnetic lines.
In S27 48% of the rms force at 600 K isn't harmonic, so its values at that temperature and above are rough.
For Li in S27 53% of the rms force isn't harmonic at 300 K, so that element's motion is rough from there.
No separate long-range electric term is added to the phonons, so the splitting of longitudinal from transverse optical modes is missing at Γ and rough near it.
Fluorescence from Fe would raise the background at this wavelength (copper Kα₁).
